# The study of a defect in HSE06 for F1-1: Sr2CdSi6Pb3O18

Its self-consistent runs, the preliminary ones and those for corrections included. Energies and band edges depend on the cutoff and k-points, and different programs and functionals share no zero. A gap that is reported also takes in k-points off these meshes
| Program | Functional | Cutoff (eV) | Cell | Å³/atom | k-points | Energy (eV) | Band edges on its mesh (eV) | Pressure (GPa) | Largest force (eV/Å) |
| --- | --- | --- | --- | --- | --- | --- | --- | --- | --- |
| Our DFT code | r2scan+rvv10 | 500 | Sr4Pb6Cd2Si12O36 | 13.838 | 7 | −130441.27099 | 6.2788 10.4935 | −0.186 | 0.0589 |
| Our DFT code | r2scan+rvv10 | 500 | Sr4Pb6Cd2Si12O36 | 13.826 | 7 | −130441.27403 | 6.3005 10.5118 | −0.005 | 0.0033 |
| Our DFT code | r2scan+rvv10 | 500 | Sr4Pb6Cd2Si12O36 | 13.826 | 31 | −130441.27406 | 6.3167 10.4929 | −0.005 | 0.0033 |
| Our DFT code | r2scan (the frozen core as stored) | 500 | Sr4Pb6Cd2Si12O36 | 13.826 | 7 | −130486.01197 | 6.3147 10.5854 | 0.904 | 0.0870 |
| Our DFT code | r2scan (the frozen core as stored) | 500 | Sr4Pb6Cd2Si12O36 | 13.826 | 31 | −130486.01200 | 6.3308 10.5667 | 0.904 | 0.0870 |
| Our DFT code | r2scan (the frozen core as stored) | 500 | Sr4Pb6Cd2Si12O36 | 13.826 | 31 | −130486.01200 | 6.3308 10.5667 |  |  |
| Our DFT code | hse06 (the frozen core as stored) | 500 | Sr4Pb6Cd2Si12O36 | 13.826 | 6 | −130278.84872 | 5.7757 10.8500 |  |  |
| Our DFT code | r2scan (the frozen core as stored) | 500 | Sr4Pb6Cd2Si12O36 | 13.826 | 19 | −130486.01200 | 6.3331 10.5641 | 0.904 | 0.0870 |
| VASP | r2scan | 420 | Sr4Pb6Cd2Si12O36 | 13.826 | 19 | −919.39056 |  | −0.566 | 0.0631 |
| VASP | r2scan+rvv10 | 420 | Sr4Pb6Cd2Si12O36 | 13.826 | 19 | −907.78362 |  | −1.539 | 0.0846 |
| Our DFT code | r2scan | 500 | Sr4Pb6Cd2Si12O36 | 13.826 | 7 | −130486.01241 | 6.3177 10.5882 | 1.052 | 0.0541 |
| Our DFT code | r2scan | 500 | Sr4Pb6Cd2Si12O36 | 13.826 | 31 | −130486.01244 | 6.3338 10.5694 | 1.052 | 0.0541 |
| Our DFT code | r2scan | 500 | Sr4Pb6Cd2Si12O36 | 13.826 | 7 | −130486.01241 | 6.3177 10.5882 |  |  |

Its other runs
| Program | Run | Functional | Cutoff or basis | Atoms | k-mesh | Charge | Energy (eV) | Levels round the gap (eV) |
| --- | --- | --- | --- | --- | --- | --- | --- | --- |
| VASP | supercell | pbesol | 300 eV | 120 | one point |  | −876.31190 | 2.796 2.836 6.809 6.823 |
| VASP | supercell | pbesol | 300 eV | 119 | one point | -2 | −861.87386 | 2.610 2.844 6.559 6.627 |
| VASP | supercell | pbesol | 300 eV | 119 | one point | -2 | −861.96147 | 2.609 2.803 6.556 6.627 |
| VASP | supercell | pbesol | 300 eV | 119 | one point | -2 | −861.51401 | 2.571 2.625 6.580 6.651 |
| VASP | supercell | pbesol | 300 eV | 119 | one point |  | −867.99808 | 2.570 2.654 3.484 6.535 |
| VASP | supercell | pbesol | 300 eV | 119 | one point |  | −867.99868 | 2.570 2.656 3.481 6.535 |
| VASP | supercell | pbesol | 300 eV | 119 | one point |  | −867.99956 | 2.571 2.651 3.498 6.532 |
| VASP | supercell | pbesol | 300 eV | 119 | one point | -1 | −864.88237 | 2.624 2.818 6.561 6.634; 2.555 2.628 3.103 6.565 |
| VASP | supercell | pbesol | 300 eV | 119 | one point | -1 | −864.88073 | 2.620 2.826 6.557 6.630; 2.558 2.624 3.109 6.561 |
| VASP | supercell | pbesol | 300 eV | 119 | one point | -1 | −864.88332 | 2.625 2.816 6.562 6.635; 2.561 2.630 3.100 6.566 |
| VASP | supercell | r2scan+rvv10 | 420 eV | 120 | one point |  | −1815.56431 | 2.802 2.839 7.213 7.258 |
| VASP | supercell | r2scan+rvv10 | 420 eV | 119 | one point | -2 | −1748.68151 | 2.576 2.772 6.901 6.963 |
| VASP | supercell | r2scan+rvv10 | 420 eV | 119 | one point |  | −1754.88982 | 2.519 2.609 3.875 6.889 |
| VASP | supercell | r2scan+rvv10 | 420 eV | 119 | one point | -1 | −1751.66270 | 2.604 2.752 6.909 6.976; 2.528 2.608 3.300 6.913 |
| VASP | supercell distorted for a carrier | pbesol | 300 eV | 119 | one point | -2 | −861.24266 | 2.682 4.087 6.464 6.561 |
| VASP | supercell distorted for a carrier | pbesol | 300 eV | 119 | one point | -2 | −861.12465 | 3.436 3.817 6.462 6.542 |
| VASP | supercell distorted for a carrier | pbesol | 300 eV | 119 | one point | -2 | −861.10222 | 3.425 3.832 6.495 6.552 |
| VASP | supercell distorted for a carrier | pbesol | 300 eV | 119 | one point | -2 | −861.02728 | 3.397 3.889 6.476 6.571 |
| VASP | supercell distorted for a carrier | pbesol | 300 eV | 119 | one point | -2 | −861.20024 | 3.273 3.707 6.456 6.544 |
| VASP | supercell distorted for a carrier | r2scan+rvv10 | 420 eV | 119 | one point | -2 | −1747.91139 | 2.622 4.159 6.804 6.878 |
| VASP | supercell | pbesol | 300 eV | 119 | one point | -2 | −861.96113 | 2.605 2.815 6.554 6.630 |
| VASP | supercell | pbesol | 300 eV | 120 | one point |  | −876.31174 | 2.798 2.841 6.803 6.826 |
| VASP | supercell | hse06 | 420 eV | 119 | one point | -1 | −1015.69453 | 2.059 2.199 7.227 7.295; 1.981 2.066 3.452 7.232 |
| VASP | supercell | hse06 | 420 eV | 120 | one point |  | −1027.40259 | 2.261 2.301 7.536 7.570 |
| VASP | supercell | hse06 | 420 eV | 119 | one point | -2 | −1012.87313 | 2.027 2.230 7.216 7.277 |
| VASP | supercell | hse06 | 420 eV | 119 | one point | -1 | −1015.71486 | 2.049 2.245 7.245 7.318; 1.962 2.054 3.530 7.250 |
